# Local structure and the atoms' vibrations: Zn5Fe5Co5Br24O3, polymorph S526

The nominal charges in Zn5Fe5Co5Br24O3 are Zn +2, Fe +2, Co +2, Br -1 and O -2.

Local structure and the atoms' vibrations of polymorph S526: near contacts, from the learned potential's harmonic phonons
| Pair | Contacts in the primitive cell | Mean length (Å) | Static variance (Å²) | Thermal σ² at 20 K (Å²) | At 300 K | Range of lengths (Å) | Range of σ² at 300 K |
| --- | --- | --- | --- | --- | --- | --- | --- |
| Fe–O from 1.87 Å | 4 | 1.937 | 0.0019 | 0.0027 | 0.0036 | 1.867 to 1.982 | 0.0028 to 0.0042 |
| Fe–O from 2.26 Å | 1 | 2.264 | 0.0000 | 0.0059 | 0.0180 | 2.264 to 2.264 | 0.0180 to 0.0180 |
| Co–O | 2 | 1.978 | 0.0011 | 0.0031 | 0.0045 | 1.944 to 2.011 | 0.0038 to 0.0052 |
| Zn–O | 4 | 1.942 | 0.0014 | 0.0028 | 0.0039 | 1.907 to 1.994 | 0.0034 to 0.0048 |
| Fe–Br | 21 | 2.610 | 0.0018 | 0.0032 | 0.0096 | 2.479 to 2.723 | 0.0052 to 0.0190 |
| Co–Br | 26 | 2.580 | 0.0014 | 0.0031 | 0.0093 | 2.438 to 2.600 | 0.0048 to 0.0101 |
| Zn–Br | 20 | 2.533 | 0.0089 | 0.0031 | 0.0104 | 2.368 to 2.619 | 0.0040 to 0.0148 |

The atoms' vibrations in S526, where β is the reduced partition function ratio for a nominal isotope one unit heavier than the element's mean mass
| Element | Kinetic energy at 300 K (meV) | Mean force constant (N/m) | 1000 ln β per mass unit at 300 K | At 600 K |
| --- | --- | --- | --- | --- |
| O | 53.40 | 205 | 33.27 | 8.95 |
| Fe | 41.31 | 116 | 1.72 | 0.44 |
| Co | 40.89 | 101 | 1.36 | 0.35 |
| Zn | 40.86 | 111 | 1.21 | 0.31 |
| Br | 39.97 | 76 | 0.57 | 0.14 |

Limits and warnings
The motion is harmonic, so the peaks are symmetric. These values have no error bar of their own.
The potential has no spins, so magnetic order, its heat capacity and its coupling to the lattice are left out.
In S526 42% of the rms force at 600 K isn't harmonic, so its values at that temperature and above are rough.
No separate long-range electric term is added to the phonons, so the splitting of longitudinal from transverse optical modes is missing at Γ and rough near it.

Wall time and hardware
The phonons, the pair distributions and the neutron spectra together, in the learned potential, for S526 (42 atoms in the cell): 19 s on one H100 and 20 CPU cores, both shared with up to five other calculations.
